# A search for the voltage window for F1-1: LiLaYGe3Se9Cl

Its self-consistent runs, the preliminary ones and those for corrections included. Energies and band edges depend on the cutoff and k-points, and different programs and functionals share no zero
| Program | Functional | Cutoff (eV) | Cell | Å³/atom | k-points | Energy (eV) | Pressure (GPa) | Largest force (eV/Å) |
| --- | --- | --- | --- | --- | --- | --- | --- | --- |
| VASP | r2scan+rvv10 (spin) | 500 | La2Cl6 | 26.934 | 9 | −115.72339 |  | 0.0185 |
| VASP | r2scan+rvv10 | 600 | La2Cl6 | 26.326 | 9 | −115.74468 | 0.007 | 0.0037 |
| VASP | r2scan+rvv10 | 600 | La2Cl6 | 26.326 | 16 | −115.74474 | 0.091 | 0.0021 |
| VASP | r2scan+rvv10 (spin) | 500 | Li1Cl1 | 16.998 | 10 | −14.03082 |  | 0.0000 |
| VASP | r2scan+rvv10 | 600 | Li1Cl1 | 16.451 | 10 | −14.03993 | −0.006 | 0.0000 |
| VASP | r2scan+rvv10 | 600 | Li1Cl1 | 16.451 | 35 | −14.04104 | 0.012 | 0.0000 |
| VASP | r2scan+rvv10 (spin) | 500 | Ge2Se4 | 28.101 | 6 | −85.32392 |  | 0.0146 |
| VASP | r2scan+rvv10 | 600 | Ge2Se4 | 28.296 | 5 | −85.18524 | 0.009 | 0.0044 |
| VASP | r2scan+rvv10 | 600 | Ge2Se4 | 28.296 | 18 | −85.31183 | −0.188 | 0.1117 |
| VASP | r2scan+rvv10 (spin) | 500 | La2Y6Se12 | 27.485 | 6 | −393.85164 |  | 0.0725 |
| VASP | r2scan+rvv10 | 600 | La2Y6Se12 | 27.015 | 5 | −393.87517 | −0.002 | 0.0133 |
| VASP | r2scan+rvv10 | 600 | La2Y6Se12 | 27.015 | 18 | −393.91527 | −0.002 | 0.0224 |
| VASP | r2scan+rvv10 (spin) | 500 | La6Li2Ge2Se14 | 25.807 | 4 | −451.52293 |  | 0.0803 |
| VASP | r2scan+rvv10 | 600 | La6Li2Ge2Se14 | 25.298 | 4 | −451.55085 | 0.078 | 0.0029 |
| VASP | r2scan+rvv10 | 600 | La6Li2Ge2Se14 | 25.298 | 9 | −451.56364 | 0.381 | 0.0051 |
| VASP | r2scan+rvv10 (spin) | 500 | Ge2Se2 | 25.910 | 18 | −56.16764 |  | 0.1217 |
| VASP | r2scan+rvv10 | 600 | Ge2Se2 | 23.786 | 18 | −56.21680 | −0.000 | 0.0044 |
| VASP | r2scan+rvv10 | 600 | Ge2Se2 | 23.654 | 18 | −56.22016 | 0.002 | 0.0051 |
| VASP | r2scan+rvv10 | 600 | Ge2Se2 | 24.002 | 31 | −56.17475 | 0.002 | 0.0129 |
| VASP | r2scan+rvv10 | 600 | Ge2Se2 | 24.002 | 61 | −56.18242 | −0.025 | 0.0158 |
| VASP | r2scan+rvv10 (spin) | 500 | Y8Se12 | 29.041 | 6 | −374.41968 |  | 0.0348 |
| VASP | r2scan+rvv10 | 600 | Y8Se12 | 28.615 | 4 | −374.46440 | 0.005 | 0.0038 |
| VASP | r2scan+rvv10 | 600 | Y8Se12 | 28.615 | 15 | −374.45224 | 0.040 | 0.0111 |
| VASP | r2scan+rvv10 (spin) | 500 | Li1Y1Se2 | 23.031 | 8 | −60.33418 |  | 0.0407 |
| VASP | r2scan+rvv10 | 600 | Li1Y1Se2 | 22.978 | 8 | −60.29028 | 0.017 | 0.0044 |
| VASP | r2scan+rvv10 | 600 | Li1Y1Se2 | 22.978 | 35 | −60.33837 | −0.153 | 0.0166 |
| VASP | r2scan+rvv10 (spin) | 500 | La4Ge4Se12 | 26.888 | 6 | −367.39191 |  | 0.2089 |
| VASP | r2scan+rvv10 | 600 | La4Ge4Se12 | 26.734 | 5 | −367.42733 | −0.040 | 0.0056 |
| VASP | r2scan+rvv10 | 600 | La4Ge4Se12 | 26.734 | 14 | −367.42527 | 1.171 | 0.0183 |
| VASP | r2scan+rvv10 | 600 | La4Ge4Se12 | 26.537 | 14 | −367.42521 | 0.076 | 0.0312 |
| VASP | r2scan+rvv10 (spin) | 500 | La4Se8 | 26.303 | 8 | −254.73332 |  | 0.0760 |
| VASP | r2scan+rvv10 | 600 | La4Se8 | 26.010 | 8 | −254.74907 | −0.014 | 0.0143 |
| VASP | r2scan+rvv10 | 600 | La4Se8 | 26.010 | 26 | −254.75082 | 0.014 | 0.0294 |
| VASP | r2scan+rvv10 | 600 | La4Se8 | 26.010 | 25 | −254.75061 | 0.011 | 0.0352 |
| VASP | r2scan+rvv10 (spin) | 500 | Y4Se8 | 23.228 | 10 | −215.67572 |  | 0.1321 |
| VASP | r2scan+rvv10 | 600 | Y4Se8 | 22.989 | 10 | −215.69891 | −0.008 | 0.0082 |
| VASP | r2scan+rvv10 | 600 | Y4Se8 | 22.989 | 36 | −215.71187 | −0.004 | 0.0203 |
| VASP | r2scan+rvv10 | 600 | Y4Se8 | 22.989 | 25 | −215.70606 | 0.002 | 0.0416 |
